# A search for the first reaction for S1: Rb3Cu2SeBr3

Its self-consistent runs, the preliminary ones and those for corrections included. Energies and band edges depend on the cutoff and k-points, and different programs and functionals share no zero
| Program | Functional | Cutoff (eV) | Cell | Å³/atom | k-points | Energy (eV) | Pressure (GPa) | Largest force (eV/Å) |
| --- | --- | --- | --- | --- | --- | --- | --- | --- |
| VASP | r2scan+rvv10 (spin) | 500 | Rb1Br1 | 35.125 | 10 | −32.89700 |  | 0.0000 |
| VASP | r2scan+rvv10 | 600 | Rb1Br1 | 33.980 | 8 | −32.90203 | 0.019 | 0.0000 |
| VASP | r2scan+rvv10 | 600 | Rb1Br1 | 33.980 | 20 | −32.90230 | 0.028 | 0.0000 |
| VASP | r2scan+rvv10 (spin) | 500 | Cu6Se4 | 17.336 | 8 | −121.78538 |  | 0.0428 |
| VASP | r2scan+rvv10 (spin) | 600 | Cu6Se4 | 17.065 | 12 | −121.77541 | 0.052 | 0.0056 |
| VASP | r2scan+rvv10 | 500 | Cu6Se4 | 17.065 | 26 | −121.79115 |  | 0.0293 |
| VASP | r2scan+rvv10 (spin) | 500 | Cu6Se4 | 17.065 | 26 | −121.79847 |  | 0.0217 |
| VASP | r2scan+rvv10 (spin) | 600 | Cu6Se4 | 17.065 | 42 | −121.77270 | −0.038 | 0.0101 |
| VASP | r2scan+rvv10 (spin) | 500 | Rb1Br1 | 41.707 | 8 | −32.89345 |  | 0.0000 |
| VASP | r2scan+rvv10 | 600 | Rb1Br1 | 40.230 | 8 | −32.89887 | 0.018 | 0.0000 |
| VASP | r2scan+rvv10 | 600 | Rb1Br1 | 40.230 | 16 | −32.89905 | 0.025 | 0.0000 |
| VASP | r2scan+rvv10 (spin) | 500 | Sr4Ti3O10 | 12.629 | 6 | −239.85817 |  | 0.1209 |
| VASP | r2scan+rvv10 | 600 | Sr4Ti3O10 | 12.515 | 6 | −239.90950 | 0.061 | 0.0112 |
| VASP | r2scan+rvv10 | 600 | Sr4Ti3O10 | 12.515 | 21 | −239.91452 | 0.050 | 0.0128 |
| VASP | r2scan+rvv10 (spin) | 500 | Sr3Ti6O15 | 12.207 | 9 | −317.57093 |  | 0.1119 |
| VASP | r2scan+rvv10 | 600 | Sr3Ti6O15 | 12.087 | 6 | −317.65984 | 0.054 | 0.0225 |
| VASP | r2scan+rvv10 | 600 | Sr3Ti6O15 | 12.087 | 29 | −317.66149 | 0.049 | 0.0249 |
| VASP | r2scan+rvv10 (spin) | 500 | Sr2Ti2O6 | 11.924 | 12 | −138.81966 |  | 0.0113 |
| VASP | r2scan+rvv10 | 600 | Sr2Ti2O6 | 11.824 | 6 | −138.82497 | 0.016 | 0.0024 |
| VASP | r2scan+rvv10 | 600 | Sr2Ti2O6 | 11.824 | 27 | −138.84486 | −0.047 | 0.0079 |
| VASP | r2scan+rvv10 (spin) | 500 | Sr1Ti1O3 | 11.953 | 10 | −69.40312 |  | 0.0000 |
| VASP | r2scan+rvv10 | 600 | Sr1Ti1O3 | 11.838 | 8 | −69.41025 | 0.042 | 0.0000 |
| VASP | r2scan+rvv10 | 600 | Sr1Ti1O3 | 11.838 | 28 | −69.42068 | −0.004 | 0.0000 |
| VASP | r2scan+rvv10 (spin) | 500 | Sr4Ti4O12 | 11.917 | 10 | −277.63414 |  | 0.0083 |
| VASP | r2scan+rvv10 | 600 | Sr4Ti4O12 | 11.824 | 8 | −277.65443 | 0.029 | 0.0086 |
| VASP | r2scan+rvv10 | 600 | Sr4Ti4O12 | 11.824 | 26 | −277.68854 | 0.001 | 0.0086 |
